# Local structure and the atoms' vibrations: Np4P3Cl7, polymorph S21

The nominal charges in Np4P3Cl7 are Np +4, P -3 and Cl -1.

Local structure and the atoms' vibrations of polymorph S21: near contacts, from PET-OMat's harmonic phonons
| Pair | Contacts in the primitive cell | Mean length (Å) | Static variance (Å²) | Thermal σ² at 20 K (Å²) | At 300 K | Range of lengths (Å) | Range of σ² at 300 K |
| --- | --- | --- | --- | --- | --- | --- | --- |
| P–P | 6 | 2.221 | 0.0006 | 0.0029 | 0.0042 | 2.185 to 2.264 | 0.0033 to 0.0051 |
| Np–P | 48 | 2.918 | 0.0101 | 0.0031 | 0.0091 | 2.803 to 3.149 | 0.0068 to 0.0142 |
| Np–Cl | 49 | 2.800 | 0.0131 | 0.0032 | 0.0095 | 2.622 to 3.175 | 0.0046 to 0.0332 |

The atoms' vibrations in S21, where β is the reduced partition function ratio for a nominal isotope one unit heavier than the element's mean mass
| Element | Kinetic energy at 300 K (meV) | Mean force constant (N/m) | 1000 ln β per mass unit at 300 K | At 600 K |
| --- | --- | --- | --- | --- |
| P | 43.70 | 125 | 5.95 | 1.53 |
| Cl | 40.82 | 58 | 2.17 | 0.55 |
| Np | 39.47 | 131 | not calculated | not calculated |

Limits and warnings
The motion is harmonic, so the peaks are symmetric. These values have no error bar of their own.
For these phonons DFT's structure of S21 was relaxed afresh in PET-OMat, which changed it by 14.7% in volume and up to 1.14 Å in an atom's place. The phonons are those of the result, which can differ from the search's structure too.
With the force constants interpolated between the supercell's own wave vectors, S21 has imaginary modes down to 0.17i THz, which are left out of any sum that meets them. At q = (0, 1/2, 0) in the conventional cell's reciprocal axes, interpolation gives 0.17i THz, and a supercell that holds that wave vector gives 0.06i THz. That is too slight to show an instability.
The potential has no spins, so magnetic order, its heat capacity and its coupling to the lattice are left out.
For Cl in S21 40% of the rms force isn't harmonic at 600 K, so that element's motion is rough from there.
No separate long-range electric term is added to the phonons, so the splitting of longitudinal from transverse optical modes is missing at Γ and rough near it.

Potential
The potential here is PET-OMat (pet-omat-s v1.0.0), an open one that learned PBE and covers these elements. It has no spin–orbit coupling, and no bar covers that. Np is given a mass of 237.05, and the heat and damage of radioactive decay are left out.

Wall time and hardware
The phonons, the pair distributions and the neutron spectra together, in PET-OMat, for S21 (42 atoms in the cell): 126 s on 60 CPU cores, of which the potential used 32.
